# A comparison of methods: Cs5K5Rb6Tl5Au6Cl18F9 (part 1 of 2)

The nominal charges in Cs5K5Rb6Tl5Au6Cl18F9 are Cs +1, K +1, Rb +1, Tl +1, Au +1, Cl -1 and F -1.

VASP's OUTCAR for polymorph F1, relaxed in r2SCAN+D3(BJ)
  FREE ENERGIE OF THE ION-ELECTRON SYSTEM (eV)
  ---------------------------------------------------
  free  energy   TOTEN  =     -1077.79736128 eV
  energy  without entropy=    -1077.79736128  energy(sigma->0) =    -1077.79736128
 Edisp (eV)   -4.93737
  in kB      -0.72031    -0.82482    -0.72903    -0.01170     0.00374     0.00921
  external pressure =       -0.76 kB  Pullay stress =        0.00 kB
 VOLUME and BASIS-vectors are now :
 -----------------------------------------------------------------------------
  energy-cutoff  :      600.00
  volume of cell :     1580.44
      direct lattice vectors                 reciprocal lattice vectors
    11.673459471  0.007825063  0.011869005     0.085628376  0.000165927  0.035329881
    -0.022466920 12.535079430 -0.004418326    -0.000096211  0.079790759  0.042021265
    -4.444239534 -5.692133758 10.798153798    -0.000094159  0.000032466  0.092586784
  length of vectors
    11.673468128 12.535100343 12.990449461     0.092630701  0.090179605  0.092586838

VASP's OUTCAR for polymorph F1, relaxed in r2SCAN+D4
  FREE ENERGIE OF THE ION-ELECTRON SYSTEM (eV)
  ---------------------------------------------------
  free  energy   TOTEN  =     -1075.84694153 eV
  energy  without entropy=    -1075.84694153  energy(sigma->0) =    -1075.84694153
  Edisp (eV):   -2.92312
  in kB      -0.74618    -0.85527    -0.82335     0.01594     0.00086     0.05280
  external pressure =       -0.81 kB  Pullay stress =        0.00 kB
 VOLUME and BASIS-vectors are now :
 -----------------------------------------------------------------------------
  energy-cutoff  :      600.00
  volume of cell :     1606.28
      direct lattice vectors                 reciprocal lattice vectors
    11.742402703  0.015421818  0.033354784     0.085061821  0.000128974  0.035013106
    -0.014491340 12.607433904 -0.011234858    -0.000223161  0.079355339  0.041872380
    -4.454324928 -5.733688040 10.842582358    -0.000261905  0.000081830  0.092164629
  length of vectors
    11.742460203 12.607447238 13.049052889     0.091986127  0.089725224  0.092165037

VASP's OUTCAR for polymorph F1, relaxed in r2SCAN+rVV10
  FREE ENERGIE OF THE ION-ELECTRON SYSTEM (eV)
  ---------------------------------------------------
  free  energy   TOTEN  =     -1055.08108743 eV
  energy  without entropy=    -1055.08108743  energy(sigma->0) =    -1055.08108743
  in kB      -0.57353    -0.63709    -0.65404    -0.00752    -0.00022    -0.05422
  external pressure =       -0.62 kB  Pullay stress =        0.00 kB
 VOLUME and BASIS-vectors are now :
 -----------------------------------------------------------------------------
  energy-cutoff  :      600.00
  volume of cell :     1557.33
      direct lattice vectors                 reciprocal lattice vectors
    11.610932672 -0.047115261  0.054820399     0.086290986 -0.000177880 -0.035154972
     0.019956821 12.468841990 -0.014105018     0.000524741  0.080151271 -0.042254155
     4.399822246  5.649539569 10.771166679    -0.000438495  0.000105865  0.092964044
  length of vectors
    11.611157679 12.468865939 12.934209089     0.093177454  0.090608582  0.092965139

VASP's OUTCAR for polymorph S4, relaxed in r2SCAN+D3(BJ)
  FREE ENERGIE OF THE ION-ELECTRON SYSTEM (eV)
  ---------------------------------------------------
  free  energy   TOTEN  =     -1077.73480851 eV
  energy  without entropy=    -1077.73480851  energy(sigma->0) =    -1077.73480851
 Edisp (eV)   -4.93057
  in kB      -0.80665    -0.93313    -0.81731    -0.02048    -0.00640    -0.00254
  external pressure =       -0.85 kB  Pullay stress =        0.00 kB
 VOLUME and BASIS-vectors are now :
 -----------------------------------------------------------------------------
  energy-cutoff  :      600.00
  volume of cell :     1581.62
      direct lattice vectors                 reciprocal lattice vectors
    11.656843045  0.000618634  0.001627086     0.085781260  0.000518104  0.037488243
    -0.072846568 12.591242275 -0.007327612    -0.000010325  0.079445689  0.043761930
    -4.674640750 -5.937933736 10.778660231    -0.000012956  0.000053931  0.092800000
  length of vectors
    11.656843175 12.591455132 13.163997857     0.093616566  0.090701291  0.092800017

VASP's OUTCAR for polymorph S4, relaxed in r2SCAN+D4
  FREE ENERGIE OF THE ION-ELECTRON SYSTEM (eV)
  ---------------------------------------------------
  free  energy   TOTEN  =     -1075.78213200 eV
  energy  without entropy=    -1075.78213200  energy(sigma->0) =    -1075.78213200
  Edisp (eV):   -2.91158
  in kB      -1.31663    -1.44443    -1.31503     0.01661    -0.00295     0.01056
  external pressure =       -1.36 kB  Pullay stress =        0.00 kB
 VOLUME and BASIS-vectors are now :
 -----------------------------------------------------------------------------
  energy-cutoff  :      600.00
  volume of cell :     1611.86
      direct lattice vectors                 reciprocal lattice vectors
    11.739400555 -0.004227281  0.017771708     0.085127169  0.000581918  0.037167089
    -0.078601083 12.672330860 -0.018380998    -0.000037553  0.078975077  0.043591510
    -4.690349641 -5.983558362 10.836418524    -0.000139672  0.000133005  0.092294399
  length of vectors
    11.739414768 12.672587953 13.237458852     0.092888998  0.090206895  0.092294600

VASP's OUTCAR for polymorph S4, relaxed in r2SCAN+rVV10
  FREE ENERGIE OF THE ION-ELECTRON SYSTEM (eV)
  ---------------------------------------------------
  free  energy   TOTEN  =     -1055.01469725 eV
  energy  without entropy=    -1055.01469725  energy(sigma->0) =    -1055.01469725
  in kB      -0.54893    -0.66163    -0.54287     0.01185     0.03724    -0.04360
  external pressure =       -0.58 kB  Pullay stress =        0.00 kB
 VOLUME and BASIS-vectors are now :
 -----------------------------------------------------------------------------
  energy-cutoff  :      600.00
  volume of cell :     1558.86
      direct lattice vectors                 reciprocal lattice vectors
    11.596577265 -0.021392341 -0.040251538     0.086362433  0.000237632  0.037353772
    -0.049906645 12.525113765  0.035704285     0.000300186  0.079715025  0.044118563
    -4.625403852 -5.922063487 10.731671390     0.000322923 -0.000264321  0.093175451
  length of vectors
    11.596666852 12.525264081 13.100914760     0.094094796  0.091109950  0.093176386

VASP's OUTCAR for polymorph S9, relaxed in r2SCAN+D3(BJ)
  FREE ENERGIE OF THE ION-ELECTRON SYSTEM (eV)
  ---------------------------------------------------
  free  energy   TOTEN  =     -1077.70093410 eV
  energy  without entropy=    -1077.70093410  energy(sigma->0) =    -1077.70093410
 Edisp (eV)   -4.97768
  in kB      -0.67725    -1.05508    -0.88848     0.07261     0.01166    -0.02858
  external pressure =       -0.87 kB  Pullay stress =        0.00 kB
 VOLUME and BASIS-vectors are now :
 -----------------------------------------------------------------------------
  energy-cutoff  :      600.00
  volume of cell :     1566.73
      direct lattice vectors                 reciprocal lattice vectors
    11.912960750  0.002583389 -0.010944121     0.083911129 -0.002899853 -0.034493893
     0.441802170 12.613085736  0.014380072    -0.000056905  0.079334003 -0.043215577
     4.483770662  5.684474111 10.429501860     0.000088130 -0.000112428  0.095905246
  length of vectors
    11.912966057 12.620829122 12.696139347     0.090770675  0.090340873  0.095905352

VASP's OUTCAR for polymorph S9, relaxed in r2SCAN+D4
  FREE ENERGIE OF THE ION-ELECTRON SYSTEM (eV)
  ---------------------------------------------------
  free  energy   TOTEN  =     -1075.73110384 eV
  energy  without entropy=    -1075.73110384  energy(sigma->0) =    -1075.73110384
  Edisp (eV):   -2.94414
  in kB      -0.60577    -0.89785    -0.85966     0.06260     0.03500    -0.04511
  external pressure =       -0.79 kB  Pullay stress =        0.00 kB
 VOLUME and BASIS-vectors are now :
 -----------------------------------------------------------------------------
  energy-cutoff  :      600.00
  volume of cell :     1592.35
      direct lattice vectors                 reciprocal lattice vectors
    11.977910611 -0.004200603 -0.024808558     0.083415063 -0.002831053 -0.034259992
     0.437024381 12.698724749  0.014700863    -0.000061526  0.078800017 -0.043047929
     4.492896989  5.721223799 10.466382871     0.000197806 -0.000117391  0.095523249
  length of vectors
    11.977937039 12.706251087 12.746124725     0.090221032  0.089791819  0.095523526

VASP's OUTCAR for polymorph S9, relaxed in r2SCAN+rVV10
  FREE ENERGIE OF THE ION-ELECTRON SYSTEM (eV)
  ---------------------------------------------------
  free  energy   TOTEN  =     -1054.99871783 eV
  energy  without entropy=    -1054.99871783  energy(sigma->0) =    -1054.99871783
  in kB      -0.46553    -0.85802    -0.77023     0.12640     0.04559    -0.04967
  external pressure =       -0.70 kB  Pullay stress =        0.00 kB
 VOLUME and BASIS-vectors are now :
 -----------------------------------------------------------------------------
  energy-cutoff  :      600.00
  volume of cell :     1541.31
      direct lattice vectors                 reciprocal lattice vectors
    11.852458933 -0.016036501  0.030764505     0.084455992 -0.003146991 -0.034508806
     0.453879525 12.529098526 -0.031763277     0.000220824  0.079695840 -0.043532834
     4.450070575  5.655037760 10.375287344    -0.000249750  0.000253315  0.096351924
  length of vectors
    11.852509708 12.537357194 12.626526350     0.091288421  0.090810700  0.096352581

VASP's OUTCAR for polymorph S7, relaxed in r2SCAN+D3(BJ)
  FREE ENERGIE OF THE ION-ELECTRON SYSTEM (eV)
  ---------------------------------------------------
  free  energy   TOTEN  =     -1077.68647834 eV
  energy  without entropy=    -1077.68647834  energy(sigma->0) =    -1077.68647834
 Edisp (eV)   -4.92882
  in kB      -0.69852    -0.73921    -0.82361    -0.00997    -0.05628     0.03080
  external pressure =       -0.75 kB  Pullay stress =        0.00 kB
 VOLUME and BASIS-vectors are now :
 -----------------------------------------------------------------------------
  energy-cutoff  :      600.00
  volume of cell :     1581.02
      direct lattice vectors                 reciprocal lattice vectors
    11.883337928 -0.006724562  0.017358381     0.084111062 -0.032605254  0.015011536
     4.519621990 11.667034954  0.017082455     0.000117810  0.085735399 -0.047437577
     0.410581385  6.311099220 11.407264313    -0.000128168 -0.000078774  0.087711632
  length of vectors
    11.883352508 12.511873535 13.043167926     0.091450093  0.097984163  0.087711761

VASP's OUTCAR for polymorph S7, relaxed in r2SCAN+D4
  FREE ENERGIE OF THE ION-ELECTRON SYSTEM (eV)
  ---------------------------------------------------
  free  energy   TOTEN  =     -1075.74064931 eV
  energy  without entropy=    -1075.74064931  energy(sigma->0) =    -1075.74064931
  Edisp (eV):   -2.92310
  in kB      -0.65000    -0.65301    -0.76352    -0.03087     0.00197     0.04321
  external pressure =       -0.69 kB  Pullay stress =        0.00 kB
 VOLUME and BASIS-vectors are now :
 -----------------------------------------------------------------------------
  energy-cutoff  :      600.00
  volume of cell :     1604.42
      direct lattice vectors                 reciprocal lattice vectors
    11.946217375 -0.016743939  0.024291280     0.083632726 -0.032420419  0.014919981
     4.533713157 11.710552325  0.033124822     0.000215898  0.085443224 -0.047280673
     0.414018395  6.349400449 11.476203720    -0.000177646 -0.000177999  0.087241719
  length of vectors
    11.946253806 12.557574925 13.122101551     0.090929216  0.097652717  0.087242081

VASP's OUTCAR for polymorph S7, relaxed in r2SCAN+rVV10
  FREE ENERGIE OF THE ION-ELECTRON SYSTEM (eV)
  ---------------------------------------------------
  free  energy   TOTEN  =     -1054.97659540 eV
  energy  without entropy=    -1054.97659540  energy(sigma->0) =    -1054.97659540
  in kB      -0.46163    -0.60431    -0.55789     0.03288    -0.02065     0.07941
  external pressure =       -0.54 kB  Pullay stress =        0.00 kB
 VOLUME and BASIS-vectors are now :
 -----------------------------------------------------------------------------
  energy-cutoff  :      600.00
  volume of cell :     1556.05
      direct lattice vectors                 reciprocal lattice vectors
    11.809120537  0.014356038 -0.028996763     0.084757121 -0.032599859  0.015141512
     4.483703447 11.625403312 -0.068638615    -0.000222298  0.085820601 -0.048043235
     0.415074847  6.331009185 11.307288878     0.000216004  0.000437357  0.088185722
  length of vectors
    11.809164863 12.460269260 12.965675694     0.092064031  0.098353329  0.088187071

VASP's OUTCAR for polymorph S50, relaxed in r2SCAN+D3(BJ)
  FREE ENERGIE OF THE ION-ELECTRON SYSTEM (eV)
  ---------------------------------------------------
  free  energy   TOTEN  =     -1077.63152845 eV
  energy  without entropy=    -1077.63152845  energy(sigma->0) =    -1077.63152845
 Edisp (eV)   -4.99250
  in kB      -0.71429    -0.69017    -0.72737    -0.00457     0.02465    -0.01266
  external pressure =       -0.71 kB  Pullay stress =        0.00 kB
 VOLUME and BASIS-vectors are now :
 -----------------------------------------------------------------------------
  energy-cutoff  :      600.00
  volume of cell :     1564.88
      direct lattice vectors                 reciprocal lattice vectors
    11.734128963 -0.018950954  0.000251430     0.085174502 -0.029363413 -0.020128401
     4.192282619 12.163094419 -0.003695386     0.000133522  0.082158061 -0.038963594
     4.378257078  5.189184430 10.956841496    -0.000001909  0.000028383  0.091254498
  length of vectors
    11.734144269 12.865306567 12.889885401     0.092314996  0.090929239  0.091254503

VASP's OUTCAR for polymorph S50, relaxed in r2SCAN+D4
  FREE ENERGIE OF THE ION-ELECTRON SYSTEM (eV)
  ---------------------------------------------------
  free  energy   TOTEN  =     -1075.66153921 eV
  energy  without entropy=    -1075.66153921  energy(sigma->0) =    -1075.66153921
  Edisp (eV):   -2.96069
  in kB      -0.92687    -0.92697    -0.92221    -0.01651     0.01317     0.00649
  external pressure =       -0.93 kB  Pullay stress =        0.00 kB
 VOLUME and BASIS-vectors are now :
 -----------------------------------------------------------------------------
  energy-cutoff  :      600.00
  volume of cell :     1589.71
      direct lattice vectors                 reciprocal lattice vectors
    11.804671851 -0.045026497  0.006765979     0.084612900 -0.029059306 -0.020093820
     4.190561425 12.209452330 -0.011081012     0.000334014  0.081753994 -0.038697105
     4.399154025  5.194490583 11.012186151    -0.000051651  0.000100119  0.090781897
  length of vectors
    11.804759662 12.908588383 12.946178292     0.091692681  0.090450501  0.090781967

VASP's OUTCAR for polymorph S50, relaxed in r2SCAN+rVV10
  FREE ENERGIE OF THE ION-ELECTRON SYSTEM (eV)
  ---------------------------------------------------
  free  energy   TOTEN  =     -1054.94587011 eV
  energy  without entropy=    -1054.94587011  energy(sigma->0) =    -1054.94587011
  in kB      -0.49885    -0.39069    -0.45271     0.01384     0.05680    -0.06750
  external pressure =       -0.45 kB  Pullay stress =        0.00 kB
 VOLUME and BASIS-vectors are now :
 -----------------------------------------------------------------------------
  energy-cutoff  :      600.00
  volume of cell :     1542.26
      direct lattice vectors                 reciprocal lattice vectors
    11.679287262  0.057826862 -0.016907003     0.085736835 -0.029209929 -0.020346136
     4.132279664 12.133107883 -0.005831112    -0.000465499  0.082558819 -0.039189401
     4.356077680  5.196570199 10.895674197     0.000132790 -0.000001142  0.091726998
  length of vectors
    11.679442655 12.817491023 12.833373321     0.092833130  0.091389192  0.091727095

VASP's OUTCAR for polymorph S86, relaxed in r2SCAN+D3(BJ)
  FREE ENERGIE OF THE ION-ELECTRON SYSTEM (eV)
  ---------------------------------------------------
  free  energy   TOTEN  =     -1077.51636016 eV
  energy  without entropy=    -1077.51636016  energy(sigma->0) =    -1077.51636016
 Edisp (eV)   -4.90673
  in kB      -0.91597    -1.12461    -0.99394    -0.03640    -0.00906     0.01078
  external pressure =       -1.01 kB  Pullay stress =        0.00 kB
 VOLUME and BASIS-vectors are now :
 -----------------------------------------------------------------------------
  energy-cutoff  :      600.00
  volume of cell :     1588.31
      direct lattice vectors                 reciprocal lattice vectors
    11.677805737  0.002799324  0.004036082     0.085644217 -0.001037539 -0.033108420
     0.153079735 12.517504212  0.003715060    -0.000004663  0.079900630 -0.041925946
     4.270777492  5.703409572 10.868832950    -0.000031802 -0.000026925  0.092032824
  length of vectors
    11.677806770 12.518440754 12.996151386     0.091826880  0.090232453  0.092032833

VASP's OUTCAR for polymorph S86, relaxed in r2SCAN+D4
  FREE ENERGIE OF THE ION-ELECTRON SYSTEM (eV)
  ---------------------------------------------------
  free  energy   TOTEN  =     -1075.57659969 eV
  energy  without entropy=    -1075.57659969  energy(sigma->0) =    -1075.57659969
  Edisp (eV):   -2.90424
  in kB      -0.94134    -1.08018    -0.94006     0.00473    -0.01035    -0.01461
  external pressure =       -0.99 kB  Pullay stress =        0.00 kB
 VOLUME and BASIS-vectors are now :
 -----------------------------------------------------------------------------
  energy-cutoff  :      600.00
  volume of cell :     1614.43
      direct lattice vectors                 reciprocal lattice vectors
    11.739601781  0.012837113 -0.006439051     0.085164957 -0.001116896 -0.032870480
     0.164643067 12.594662849 -0.001372479    -0.000109684  0.079395602 -0.041689455
     4.288478122  5.737839614 10.916162057     0.000050222  0.000009324  0.091582657
  length of vectors
    11.739610566 12.595739022 13.056662748     0.091295048  0.089675439  0.091582671

VASP's OUTCAR for polymorph S86, relaxed in r2SCAN+rVV10
  FREE ENERGIE OF THE ION-ELECTRON SYSTEM (eV)
  ---------------------------------------------------
  free  energy   TOTEN  =     -1054.78569397 eV
  energy  without entropy=    -1054.78569397  energy(sigma->0) =    -1054.78569397
  in kB      -0.23220    -0.62486    -0.39049    -0.10753    -0.05662     0.01206
  external pressure =       -0.42 kB  Pullay stress =        0.00 kB
 VOLUME and BASIS-vectors are now :
 -----------------------------------------------------------------------------
  energy-cutoff  :      600.00
  volume of cell :     1563.57
      direct lattice vectors                 reciprocal lattice vectors
    11.601914235 -0.046614042  0.021877571     0.086249013 -0.001480284 -0.033031651
     0.199182850 12.446619742 -0.037697273     0.000402021  0.080208558 -0.042297490
     4.240440769  5.683304859 10.817531715    -0.000173031  0.000282507  0.092361934
  length of vectors
    11.602028505 12.448270478 12.934461119     0.092369765  0.090678840  0.092362528

VASP's OUTCAR for polymorph S76, relaxed in r2SCAN+D3(BJ)
  FREE ENERGIE OF THE ION-ELECTRON SYSTEM (eV)
  ---------------------------------------------------
  free  energy   TOTEN  =     -1077.52339218 eV
  energy  without entropy=    -1077.52339218  energy(sigma->0) =    -1077.52339218
 Edisp (eV)   -4.88501
  in kB      -0.62839    -0.65386    -0.68422    -0.03860     0.00926     0.01326
  external pressure =       -0.66 kB  Pullay stress =        0.00 kB
 VOLUME and BASIS-vectors are now :
 -----------------------------------------------------------------------------
  energy-cutoff  :      600.00
  volume of cell :     1596.06
      direct lattice vectors                 reciprocal lattice vectors
    11.990269561  0.001880647 -0.003530717     0.083411185  0.004145662  0.036929404
    -0.638008637 12.774884032  0.006951202     0.000001668  0.078252918  0.047345837
    -4.299064362 -6.303004337 10.417719636     0.000028268 -0.000050809  0.095971221
  length of vectors
    11.990270228 12.790807846 12.912734043     0.091314803  0.091461180  0.095971239

VASP's OUTCAR for polymorph S76, relaxed in r2SCAN+D4
  FREE ENERGIE OF THE ION-ELECTRON SYSTEM (eV)
  ---------------------------------------------------
  free  energy   TOTEN  =     -1075.59610146 eV
  energy  without entropy=    -1075.59610146  energy(sigma->0) =    -1075.59610146
  Edisp (eV):   -2.88307
  in kB      -1.45416    -1.45266    -1.48087    -0.02423     0.01166    -0.01465
  external pressure =       -1.46 kB  Pullay stress =        0.00 kB
 VOLUME and BASIS-vectors are now :
 -----------------------------------------------------------------------------
  energy-cutoff  :      600.00
  volume of cell :     1628.44
      direct lattice vectors                 reciprocal lattice vectors
    12.085086016  0.032053990 -0.021398645     0.082801641  0.003890457  0.036902004
    -0.610910638 12.878137815  0.013076760    -0.000122376  0.077597323  0.047123515
    -4.364480996 -6.361361768 10.463789254     0.000169484 -0.000089019  0.095584248
  length of vectors
    12.085147470 12.892626435 13.000250130     0.090735909  0.090785380  0.095584440

VASP's OUTCAR for polymorph S76, relaxed in r2SCAN+rVV10
  FREE ENERGIE OF THE ION-ELECTRON SYSTEM (eV)
  ---------------------------------------------------
  free  energy   TOTEN  =     -1054.78079203 eV
  energy  without entropy=    -1054.78079203  energy(sigma->0) =    -1054.78079203
  in kB      -0.73281    -0.96412    -0.89866    -0.18980     0.00953     0.12383
  external pressure =       -0.87 kB  Pullay stress =        0.00 kB
 VOLUME and BASIS-vectors are now :
 -----------------------------------------------------------------------------
  energy-cutoff  :      600.00
  volume of cell :     1569.83
      direct lattice vectors                 reciprocal lattice vectors
    11.910762205 -0.081959114  0.038232444     0.083862917  0.003632989  0.037311108
    -0.548410319 12.699062119 -0.003866658     0.000389444  0.078777269  0.047549716
    -4.342963849 -6.237132145 10.368843873    -0.000309078  0.000015981  0.096322924
  length of vectors
    11.911105545 12.710898769 12.855974318     0.091860254  0.092016223  0.096323422

VASP's OUTCAR for polymorph S82, relaxed in r2SCAN+D3(BJ)
  FREE ENERGIE OF THE ION-ELECTRON SYSTEM (eV)
  ---------------------------------------------------
  free  energy   TOTEN  =     -1077.47442397 eV
  energy  without entropy=    -1077.47442397  energy(sigma->0) =    -1077.47442397
 Edisp (eV)   -4.84787
  in kB      -0.40633    -0.75174    -0.66726    -0.05968     0.03239     0.03218
  external pressure =       -0.61 kB  Pullay stress =        0.00 kB
 VOLUME and BASIS-vectors are now :
 -----------------------------------------------------------------------------
  energy-cutoff  :      600.00
  volume of cell :     1603.97
      direct lattice vectors                 reciprocal lattice vectors
    11.055618949 -0.008945226 -0.008581689     0.090460801  0.002011961  0.009572825
    -0.269346831 12.078628250  0.006644263     0.000092399  0.082774901  0.032754627
    -1.165263025 -4.751148070 12.010012626     0.000064587 -0.000044356  0.083252579
  length of vectors
    11.055625898 12.081632848 12.968101218     0.090988150  0.089019988  0.083252616

VASP's OUTCAR for polymorph S82, relaxed in r2SCAN+D4
  FREE ENERGIE OF THE ION-ELECTRON SYSTEM (eV)
  ---------------------------------------------------
  free  energy   TOTEN  =     -1075.55465754 eV
  energy  without entropy=    -1075.55465754  energy(sigma->0) =    -1075.55465754
  Edisp (eV):   -2.86568
  in kB      -0.20509    -0.74778    -0.58689    -0.08303     0.05147    -0.01329
  external pressure =       -0.51 kB  Pullay stress =        0.00 kB
 VOLUME and BASIS-vectors are now :
 -----------------------------------------------------------------------------
  energy-cutoff  :      600.00
  volume of cell :     1628.35
      direct lattice vectors                 reciprocal lattice vectors
    11.130390546 -0.024001403 -0.017164484     0.089863451  0.002110762  0.009591880
    -0.287636385 12.121251697  0.027410419     0.000227807  0.082431740  0.032456757
    -1.175942913 -4.745821484 12.061408689     0.000127366 -0.000184328  0.082848945
  length of vectors
    11.130429659 12.124694995 13.014731763     0.090398558  0.088591675  0.082849248

VASP's OUTCAR for polymorph S82, relaxed in r2SCAN+rVV10
  FREE ENERGIE OF THE ION-ELECTRON SYSTEM (eV)
  ---------------------------------------------------
  free  energy   TOTEN  =     -1054.73628690 eV
  energy  without entropy=    -1054.73628690  energy(sigma->0) =    -1054.73628690
  in kB      -0.32926    -0.82057    -0.64859    -0.03393     0.14224     0.00706
  external pressure =       -0.60 kB  Pullay stress =        0.00 kB
 VOLUME and BASIS-vectors are now :
 -----------------------------------------------------------------------------
  energy-cutoff  :      600.00
  volume of cell :     1579.98
      direct lattice vectors                 reciprocal lattice vectors
    10.971419766  0.033319646  0.029801240     0.091112430  0.002267275  0.009789574
    -0.293992648 12.047701042 -0.054044517    -0.000341029  0.083141278  0.032593832
    -1.169217723 -4.697359792 11.969926047    -0.000228380  0.000369740  0.083665494
  length of vectors
    10.971510834 12.051408751 12.911676447     0.091664885  0.089302554  0.083666623

VASP's OUTCAR for KCl, relaxed in r2SCAN+D3(BJ)
  FREE ENERGIE OF THE ION-ELECTRON SYSTEM (eV)
  ---------------------------------------------------
  free  energy   TOTEN  =       -19.15694345 eV
  energy  without entropy=      -19.15694345  energy(sigma->0) =      -19.15694345
 Edisp (eV)   -0.19075
  in kB      -0.13709    -0.13709    -0.13709     0.00000     0.00000    -0.00000
  external pressure =       -0.14 kB  Pullay stress =        0.00 kB
 VOLUME and BASIS-vectors are now :
 -----------------------------------------------------------------------------
  energy-cutoff  :      600.00
  volume of cell :       60.58
      direct lattice vectors                 reciprocal lattice vectors
    -0.000000000  3.117187474  3.117187474    -0.160401004  0.160401004  0.160401004
     3.117187474 -0.000000000  3.117187474     0.160401004 -0.160401004  0.160401004
     3.117187474  3.117187474 -0.000000000     0.160401004  0.160401004 -0.160401004
  length of vectors
     4.408368803  4.408368803  4.408368803     0.277822688  0.277822688  0.277822688

VASP's OUTCAR for KCl, relaxed in r2SCAN+D4
  FREE ENERGIE OF THE ION-ELECTRON SYSTEM (eV)
  ---------------------------------------------------
  free  energy   TOTEN  =       -19.05206254 eV
  energy  without entropy=      -19.05206254  energy(sigma->0) =      -19.05206254
  Edisp (eV):   -0.08383
  in kB      -0.13221    -0.13221    -0.13221    -0.00000    -0.00000     0.00000
  external pressure =       -0.13 kB  Pullay stress =        0.00 kB
 VOLUME and BASIS-vectors are now :
 -----------------------------------------------------------------------------
  energy-cutoff  :      600.00
  volume of cell :       61.46
      direct lattice vectors                 reciprocal lattice vectors
    -0.000000000  3.132174087  3.132174087    -0.159633528  0.159633528  0.159633528
     3.132174087 -0.000000000  3.132174087     0.159633528 -0.159633528  0.159633528
     3.132174087  3.132174087 -0.000000000     0.159633528  0.159633528 -0.159633528
  length of vectors
     4.429563074  4.429563074  4.429563074     0.276493381  0.276493381  0.276493381

VASP's OUTCAR for KCl, relaxed in r2SCAN+rVV10
  FREE ENERGIE OF THE ION-ELECTRON SYSTEM (eV)
  ---------------------------------------------------
  free  energy   TOTEN  =       -18.45070034 eV
  energy  without entropy=      -18.45070034  energy(sigma->0) =      -18.45070034
  in kB      -0.15059    -0.15059    -0.15059    -0.00000     0.00000     0.00000
  external pressure =       -0.15 kB  Pullay stress =        0.00 kB
 VOLUME and BASIS-vectors are now :
 -----------------------------------------------------------------------------
  energy-cutoff  :      600.00
  volume of cell :       60.49
      direct lattice vectors                 reciprocal lattice vectors
    -0.000000000  3.115701920  3.115701920    -0.160477482  0.160477482  0.160477482
     3.115701920  0.000000000  3.115701920     0.160477482 -0.160477482  0.160477482
     3.115701920  3.115701920  0.000000000     0.160477482  0.160477482 -0.160477482
  length of vectors
     4.406267912  4.406267912  4.406267912     0.277955153  0.277955153  0.277955153

VASP's OUTCAR for RbCl, relaxed in r2SCAN+D3(BJ)
  FREE ENERGIE OF THE ION-ELECTRON SYSTEM (eV)
  ---------------------------------------------------
  free  energy   TOTEN  =       -26.81256480 eV
  energy  without entropy=      -26.81256480  energy(sigma->0) =      -26.81256480
 Edisp (eV)   -0.17665
  in kB      -0.22601    -0.22601    -0.22601    -0.00000     0.00000    -0.00000
  external pressure =       -0.23 kB  Pullay stress =        0.00 kB
 VOLUME and BASIS-vectors are now :
 -----------------------------------------------------------------------------
  energy-cutoff  :      600.00
  volume of cell :       70.70
      direct lattice vectors                 reciprocal lattice vectors
     0.000000000  3.281880708  3.281880708    -0.152351668  0.152351668  0.152351668
     3.281880708  0.000000000  3.281880708     0.152351668 -0.152351668  0.152351668
     3.281880708  3.281880708  0.000000000     0.152351668  0.152351668 -0.152351668
  length of vectors
     4.641280207  4.641280207  4.641280207     0.263880830  0.263880830  0.263880830

VASP's OUTCAR for RbCl, relaxed in r2SCAN+D4
  FREE ENERGIE OF THE ION-ELECTRON SYSTEM (eV)
  ---------------------------------------------------
  free  energy   TOTEN  =       -26.71771212 eV
  energy  without entropy=      -26.71771212  energy(sigma->0) =      -26.71771212
  Edisp (eV):   -0.07987
  in kB      -0.63331    -0.63331    -0.63331     0.00000    -0.00000     0.00000
  external pressure =       -0.63 kB  Pullay stress =        0.00 kB
 VOLUME and BASIS-vectors are now :
 -----------------------------------------------------------------------------
  energy-cutoff  :      600.00
  volume of cell :       71.78
      direct lattice vectors                 reciprocal lattice vectors
     0.000000000  3.298571847  3.298571847    -0.151580752  0.151580752  0.151580752
     3.298571847  0.000000000  3.298571847     0.151580752 -0.151580752  0.151580752
     3.298571847  3.298571847  0.000000000     0.151580752  0.151580752 -0.151580752
  length of vectors
     4.664885042  4.664885042  4.664885042     0.262545563  0.262545563  0.262545563
